# Phonons of LaY3Se6 in DFT: LiLaYGe3Se9Cl

Calculated with VASP (r²SCAN+rVV10) and phonopy.

## The displacements

| Run | Atom | Displacement (Å) | Energy above the undisplaced cell (meV) | Restoring force over displacement (eV/Å²) | Electronic steps |
| --- | --- | --- | --- | --- | --- |
| 1 | Se 1 | 0.0188 0.0067 −0.0000 | 2.61 | 6.736 | 33 |
| 2 | Se 1 | 0.0000 0.0200 0.0000 | 0.98 | 5.749 | 5 |
| 3 | Se 1 | −0.0062 0.0066 0.0178 | 1.48 | 7.469 | 34 |
| 4 | Se 7 | 0.0188 0.0067 −0.0000 | 1.09 | 6.275 | 15 |
| 5 | Se 7 | 0.0000 0.0200 0.0000 | 1.19 | 5.619 | 58 |
| 6 | Se 7 | −0.0062 0.0066 0.0178 | 0.84 | 6.345 | 83 |
| 7 | Se 13 | 0.0188 0.0067 −0.0000 | 1.79 | 8.087 | 90 |
| 8 | Se 13 | 0.0000 0.0200 0.0000 | 1.59 | 5.032 | 15 |
| 9 | Se 13 | −0.0062 0.0066 0.0178 | 0.18 | 5.076 | 56 |
| 10 | Se 19 | 0.0188 0.0067 −0.0000 | 1.21 | 6.310 | 14 |
| 11 | Se 19 | 0.0000 0.0200 0.0000 | 0.84 | 5.749 | 5 |
| 12 | Se 19 | −0.0062 0.0066 0.0178 | 0.58 | 4.814 | 53 |
| 13 | Se 25 | 0.0188 0.0067 −0.0000 | 1.05 | 5.086 | 5 |
| 14 | Se 25 | 0.0000 0.0200 0.0000 | 1.49 | 5.532 | 17 |
| 15 | Se 25 | −0.0062 0.0066 0.0178 | 1.26 | 5.402 | 30 |
| 16 | Se 31 | 0.0188 0.0067 −0.0000 | −0.08 | 4.051 | 30 |
| 17 | Se 31 | 0.0000 0.0200 0.0000 | 1.34 | 6.251 | 98 |
| 18 | Se 31 | −0.0062 0.0066 0.0178 | 1.13 | 8.497 | 14 |
| 19 | Y 37 | 0.0188 0.0067 −0.0000 | 0.45 | 6.222 | 14 |
| 20 | Y 37 | 0.0000 0.0200 0.0000 | 1.27 | 7.280 | 84 |
| 21 | Y 37 | −0.0062 0.0066 0.0178 | 1.81 | 7.612 | 82 |
| 22 | Y 43 | 0.0188 0.0067 −0.0000 | 1.20 | 5.947 | 29 |
| 23 | Y 43 | 0.0000 0.0200 0.0000 | 1.13 | 7.049 | 21 |
| 24 | Y 43 | −0.0062 0.0066 0.0178 | 1.85 | 6.902 | 15 |
| 25 | Y 49 | 0.0188 0.0067 −0.0000 | 0.95 | 7.897 | 96 |
| 26 | Y 49 | 0.0000 0.0200 0.0000 | 1.30 | 8.138 | 83 |
| 27 | Y 49 | −0.0062 0.0066 0.0178 | 1.24 | 7.747 | 18 |
| 28 | La 55 | 0.0188 0.0067 −0.0000 | 0.98 | 6.266 | 5 |
| 29 | La 55 | 0.0000 0.0200 0.0000 | 0.30 | 6.933 | 40 |
| 30 | La 55 | −0.0062 0.0066 0.0178 | 0.40 | 5.677 | 14 |
| 31 | Se 1 | −0.0188 −0.0067 0.0000 | −0.18 | 6.441 | 13 |
| 32 | Se 1 | 0.0000 −0.0200 0.0000 | 1.32 | 5.733 | 5 |
| 33 | Se 1 | 0.0062 −0.0066 −0.0178 | 1.33 | 7.309 | 5 |
| 34 | Se 7 | −0.0188 −0.0067 0.0000 | 1.37 | 6.025 | 11 |
| 35 | Se 7 | 0.0000 −0.0200 0.0000 | 1.05 | 5.614 | 84 |
| 36 | Se 7 | 0.0062 −0.0066 −0.0178 | 1.69 | 6.328 | 65 |
| 37 | Se 13 | −0.0188 −0.0067 0.0000 | 1.47 | 8.272 | 40 |
| 38 | Se 13 | 0.0000 −0.0200 0.0000 | 0.43 | 5.027 | 5 |
| 39 | Se 13 | 0.0062 −0.0066 −0.0178 | 1.89 | 5.264 | 13 |
| 40 | Se 19 | −0.0188 −0.0067 0.0000 | 1.31 | 6.301 | 5 |
| 41 | Se 19 | 0.0000 −0.0200 0.0000 | 1.46 | 5.757 | 26 |
| 42 | Se 19 | 0.0062 −0.0066 −0.0178 | 1.25 | 4.772 | 43 |
| 43 | Se 25 | −0.0188 −0.0067 0.0000 | 0.97 | 5.062 | 88 |
| 44 | Se 25 | 0.0000 −0.0200 0.0000 | 0.71 | 5.555 | 31 |
| 45 | Se 25 | 0.0062 −0.0066 −0.0178 | 0.84 | 5.275 | 37 |
| 46 | Se 31 | −0.0188 −0.0067 0.0000 | 1.65 | 3.883 | 93 |
| 47 | Se 31 | 0.0000 −0.0200 0.0000 | 1.16 | 6.262 | 5 |
| 48 | Se 31 | 0.0062 −0.0066 −0.0178 | 2.27 | 8.510 | 15 |
| 49 | Y 37 | −0.0188 −0.0067 0.0000 | 2.08 | 6.436 | 5 |
| 50 | Y 37 | 0.0000 −0.0200 0.0000 | 1.63 | 7.273 | 71 |
| 51 | Y 37 | 0.0062 −0.0066 −0.0178 | 1.26 | 7.815 | 17 |
| 52 | Y 43 | −0.0188 −0.0067 0.0000 | 1.16 | 5.778 | 18 |
| 53 | Y 43 | 0.0000 −0.0200 0.0000 | 1.64 | 7.051 | 30 |
| 54 | Y 43 | 0.0062 −0.0066 −0.0178 | 0.89 | 6.821 | 31 |
| 55 | Y 49 | −0.0188 −0.0067 0.0000 | 2.24 | 8.086 | 81 |
| 56 | Y 49 | 0.0000 −0.0200 0.0000 | 1.89 | 8.144 | 40 |
| 57 | Y 49 | 0.0062 −0.0066 −0.0178 | 1.78 | 7.566 | 16 |
| 58 | La 55 | −0.0188 −0.0067 0.0000 | 1.50 | 6.198 | 24 |
| 59 | La 55 | 0.0000 −0.0200 0.0000 | 2.45 | 6.955 | 42 |
| 60 | La 55 | 0.0062 −0.0066 −0.0178 | 1.88 | 5.735 | 12 |

## The run that the report quotes

```
DAV:   9    -0.118116558254E+04    0.34721E-03   -0.47958E-03  1128   0.330E-01    0.229E-01
DAV:  10    -0.118116561149E+04   -0.28951E-04   -0.12163E-03  1184   0.186E-01    0.169E-01
DAV:  11    -0.118116561247E+04   -0.98014E-06   -0.36958E-04  1184   0.120E-01    0.231E-01
DAV:  12    -0.118116562792E+04   -0.15453E-04   -0.12600E-04  1040   0.719E-02    0.189E-01
DAV:  13    -0.118116560142E+04    0.26506E-04   -0.55178E-05  1016   0.608E-02    0.131E-01
DAV:  14    -0.118116559408E+04    0.73410E-05   -0.43641E-05   912   0.315E-02    0.559E-02
DAV:  15    -0.118116559380E+04    0.27657E-06   -0.43788E-06   520   0.254E-02
   1 F= -.11811656E+04 E0= -.11811656E+04  d E =-.218720E-14
```

```
  FREE ENERGIE OF THE ION-ELECTRON SYSTEM (eV)
  ---------------------------------------------------
  free  energy   TOTEN  =     -1181.16559380 eV

  energy  without entropy=    -1181.16559380  energy(sigma->0) =    -1181.16559380
 POSITION                                       TOTAL-FORCE (eV/Angst)
 -----------------------------------------------------------------------------------
      5.13230      5.19219      1.27642        -0.085291      0.010013     -0.038532
      5.13230     13.49969      1.27642        -0.080918      0.008337     -0.038811
      5.13230      9.34594      1.27642        -0.080692      0.008961     -0.038756
      2.56081      7.26906      9.94333         0.078876     -0.012525      0.036426
      2.56081     15.57657      9.94333         0.080524     -0.008884      0.039007
      2.56081     11.42282      9.94333         0.078495     -0.004285      0.037309
      8.30815     17.65344      6.65270         0.008002     -0.002069      0.011766
      8.30815     13.49969      6.65270         0.009197     -0.000944      0.024348
      8.30815      9.34594      6.65270         0.008858     -0.011145      0.019841
     -0.61503      7.26906      4.56704        -0.010056      0.002726     -0.028154
     -0.61503      3.11531      4.56704        -0.017449     -0.000540     -0.028858
     -0.61503     11.42282      4.56704        -0.012008      0.005089     -0.025672
      2.37016      5.19219      6.24564         0.000647     -0.029274      0.057725
      2.37016     13.49969      6.24564         0.000953     -0.028453      0.057893
      2.37016      9.34594      6.24564         0.001573     -0.029696      0.057274
      5.32295      7.26906      4.97410         0.006413      0.026716     -0.060679
      5.32295     15.57657      4.97410         0.002884      0.031289     -0.059246
      5.32295     11.42282      4.97410        -0.000734      0.028994     -0.058478
      5.50476     17.65344      8.65046        -0.001637      0.014520      0.013049
      5.50476     13.49969      8.65046        -0.002070      0.016677      0.013324
      5.50476      9.34594      8.65046         0.000289      0.015332      0.010392
      2.18835      7.26906      2.56929         0.003072     -0.015362     -0.013565
      2.18835      3.11531      2.56929         0.003744     -0.014076     -0.012428
      2.18835     11.42282      2.56929         0.004204     -0.017028     -0.013275
     -2.37542      5.19219     10.82408         0.005944     -0.019724     -0.005924
     -2.37542     13.49969     10.82408         0.006138     -0.020883     -0.004486
     -2.37542      9.34594     10.82408         0.005724     -0.018729     -0.004252
     10.06854      7.26906      0.39567         0.000865      0.030757     -0.003166
     10.06854     15.57657      0.39567         0.005522      0.006285     -0.008706
     10.06854     11.42282      0.39567        -0.005497      0.019328      0.003734
      8.33009      5.18559      2.78484         0.027546      0.034108      0.219856
      8.32390     13.49969      2.80268         0.047459     -0.006259      0.054037
      8.32390      9.34594      2.80268         0.046439     -0.008905      0.054596
     -0.63079      7.26906      8.41707        -0.048080      0.004087     -0.051871
     -0.63079     15.57657      8.41707        -0.047328      0.004096     -0.051718
     -0.63079     11.42282      8.41707        -0.048286      0.005245     -0.051920
      3.82601      5.19219      3.74630         0.036546      0.007274     -0.008507
      3.82601     13.49969      3.74630         0.037852      0.008732     -0.006362
      3.82601      9.34594      3.74630         0.036882      0.011985     -0.006070
      3.86710      7.26906      7.47345        -0.039845     -0.008856      0.009656
      3.86710     15.57657      7.47345        -0.040117     -0.008853      0.006368
      3.86710     11.42282      7.47345        -0.038565     -0.010053      0.007104
      3.98673     17.65344     11.21871        -0.006046      0.017673     -0.034370
      3.98673     13.49969     11.21871        -0.006323      0.010659     -0.036592
      3.98673      9.34594     11.21871        -0.010815      0.013146     -0.081436
      3.70638      7.26906      0.00104         0.008626     -0.014743      0.034836
      3.70638      3.11531      0.00104         0.007639     -0.013183      0.035132
      3.70638     11.42282      0.00104         0.006606     -0.013623      0.035227
     -0.43619      5.19219      6.58661         0.028911      0.017177      0.020422
     -0.43619     13.49969      6.58661         0.030967      0.014725      0.019241
     -0.43619      9.34594      6.58661         0.028224      0.015818      0.018619
      8.12930      7.26906      4.63314        -0.022324     -0.053997     -0.061997
      8.12930     15.57657      4.63314        -0.024411     -0.001498     -0.042479
      8.12930     11.42282      4.63314        -0.027840     -0.013575     -0.019937
     -0.18716      5.19219      2.20018        -0.005445      0.052962      0.015027
     -0.18716      1.03844      2.20018         0.002672      0.050521      0.008707
     -0.18716      9.34594      2.20018        -0.007084      0.056963      0.015426
      7.88028     19.73032      9.01957         0.002192     -0.051835     -0.011691
      7.88028     15.57657      9.01957         0.004978     -0.056539     -0.014793
      7.88028     11.42282      9.01957         0.003397     -0.054658     -0.013608
 -----------------------------------------------------------------------------------
    total drift:                                0.000869      0.000193      0.000184
```

## Frequencies at the wave vectors that the supercell holds, in THz

(0.333, −0.333, −0.333): 1.74 1.82 1.89 2.00 2.03 2.11 2.22 2.26 2.31 2.55 2.61 2.65 2.84 2.90 2.93 3.01 3.19 3.22 3.33 3.42 3.48 3.56 3.62 3.67 3.75 3.77 3.94 3.97 4.00 4.02 4.20 4.26 4.29 4.36 4.48 4.54 4.56 4.59 4.64 4.78 4.79 4.83 4.88 4.93 5.03 5.09 5.26 5.31 5.41 5.53 5.59 5.68 5.73 5.81 5.90 6.06 6.14 6.46 6.52 6.61

Further known sources of error: the phonons' missing dipole–dipole term.
